# HSE06 in a strained film for S394: TiXeO3

Its self-consistent runs, the preliminary ones and those for corrections included. Energies and band edges depend on the program, functional, cutoff and k-points. A gap that is reported also takes in k-points off these meshes
| Program | Functional | Cutoff (eV) | Cell | Å³/atom | k-points | Energy (eV) | Band edges on its mesh (eV) | Pressure (GPa) | Largest force (eV/Å) |
| --- | --- | --- | --- | --- | --- | --- | --- | --- | --- |
| Our DFT code | r2scan+rvv10 (spin) | 500 | Ti8Xe8O24 | 21.043 | 26 | −76976.06105 | 2.1909 4.3224 | −0.020 | 0.0017 |
| Our DFT code | r2scan+rvv10 (spin) | 500 | Ti8Xe8O24 | 21.255 | 26 | −76976.02843 | 2.0291 4.1924 | −0.469 | 0.0019 |
| Our DFT code | r2scan+rvv10 (spin) | 500 | Ti8Xe8O24 | 21.255 | 26 | −76976.02966 | 2.0800 4.2151 | −0.569 | 0.0017 |
| Our DFT code | r2scan+rvv10 (spin) | 500 | Ti8Xe8O24 | 21.255 | 26 | −76976.05677 | 2.0889 4.2258 | −0.080 | 0.0025 |
| Our DFT code | r2scan+rvv10 (spin) | 500 | Ti8Xe8O24 | 21.043 | 26 | −76976.05832 | 2.1914 4.3220 | −0.019 | 0.0004 |
| Our DFT code | r2scan+rvv10 (spin) | 500 | Ti8Xe8O24 | 21.043 | 26 | −76976.05879 | 2.1907 4.3216 | −0.019 | 0.0002 |
| Our DFT code | r2scan+rvv10 (spin) | 500 | Ti8Xe8O24 | 21.043 | 26 | −76976.04342 | 2.1903 4.3214 | −0.023 | 0.0022 |
| Our DFT code | r2scan+rvv10 (spin) | 500 | Ti8Xe8O24 | 20.937 | 26 | −76976.04179 | 2.2788 4.3946 | 0.465 | 0.0011 |
| Our DFT code | r2scan+rvv10 (spin) | 500 | Ti8Xe8O24 | 21.150 | 26 | −76976.04258 | 2.1041 4.2508 | −0.495 | 0.0019 |
| Our DFT code | hse06 (spin) | 500 | Ti8Xe8O24 | 21.043 | 5 | −76844.99435 | 1.7945 4.8210 |  |  |
| Our DFT code | r2scan+rvv10 (spin) | 500 | Ti8Xe8O24 | 20.937 | 26 | −76976.04179 | 2.2788 4.3946 |  |  |
| Our DFT code | r2scan+rvv10 (spin) | 500 | Ti8Xe8O24 | 21.043 | 26 | −76976.06105 | 2.1910 4.3223 |  |  |
| Our DFT code | r2scan+rvv10 (spin) | 500 | Ti8Xe8O24 | 21.150 | 26 | −76976.04258 | 2.1042 4.2508 |  |  |
| Our DFT code | hse06 (spin) | 500 | Ti8Xe8O24 | 20.937 | 5 | −76844.97886 | 1.8857 4.8864 |  |  |
| Our DFT code | hse06 (spin) | 500 | Ti8Xe8O24 | 21.043 | 5 | −76845.00211 | 1.7968 4.8104 |  |  |
| Our DFT code | hse06 (spin) | 500 | Ti8Xe8O24 | 21.150 | 5 | −76844.98638 | 1.7090 4.7352 |  |  |
